# Phonons of S13 in DFT: TlPd2Cl5

Calculated with VASP (r²SCAN+rVV10) and phonopy.

## The displacements

| Run | Atom | Displacement (Å) | Energy above the undisplaced cell (meV) | Restoring force over displacement (eV/Å²) | Electronic steps |
| --- | --- | --- | --- | --- | --- |
| 1 | Cl 1 | 0.0159 −0.0121 −0.0000 | 1.31 | 6.215 | 11 |
| 2 | Cl 1 | 0.0072 0.0082 0.0168 | 1.46 | 7.020 | 11 |
| 3 | Cl 1 | −0.0125 −0.0033 0.0152 | 0.97 | 4.730 | 11 |
| 4 | Cl 4 | 0.0159 −0.0121 −0.0000 | 1.78 | 8.300 | 11 |
| 5 | Cl 4 | 0.0072 0.0082 0.0168 | 2.36 | 11.364 | 11 |
| 6 | Cl 4 | −0.0125 −0.0033 0.0152 | 0.66 | 3.190 | 11 |
| 7 | Cl 7 | 0.0159 −0.0121 −0.0000 | 0.86 | 4.026 | 11 |
| 8 | Cl 7 | 0.0072 0.0082 0.0168 | 0.58 | 2.683 | 11 |
| 9 | Cl 7 | −0.0125 −0.0033 0.0152 | 2.30 | 11.361 | 11 |
| 10 | Cl 13 | 0.0159 −0.0121 −0.0000 | 1.29 | 6.067 | 11 |
| 11 | Cl 13 | 0.0072 0.0082 0.0168 | 0.81 | 3.948 | 11 |
| 12 | Cl 13 | −0.0125 −0.0033 0.0152 | 0.47 | 2.832 | 11 |
| 13 | Cl 19 | 0.0159 −0.0121 −0.0000 | 2.12 | 10.372 | 11 |
| 14 | Cl 19 | 0.0072 0.0082 0.0168 | 0.51 | 2.570 | 11 |
| 15 | Cl 19 | −0.0125 −0.0033 0.0152 | 1.89 | 9.290 | 11 |
| 16 | Pd 31 | 0.0159 −0.0121 −0.0000 | 2.79 | 13.826 | 11 |
| 17 | Pd 31 | 0.0072 0.0082 0.0168 | 3.36 | 16.695 | 11 |
| 18 | Pd 31 | −0.0125 −0.0033 0.0152 | 1.42 | 6.988 | 11 |
| 19 | Pd 34 | 0.0159 −0.0121 −0.0000 | 2.78 | 13.913 | 11 |
| 20 | Pd 34 | 0.0072 0.0082 0.0168 | 2.38 | 11.735 | 11 |
| 21 | Pd 34 | −0.0125 −0.0033 0.0152 | 3.78 | 18.555 | 11 |
| 22 | Pd 40 | 0.0159 −0.0121 −0.0000 | 3.62 | 18.010 | 11 |
| 23 | Pd 40 | 0.0072 0.0082 0.0168 | 1.63 | 7.962 | 11 |
| 24 | Pd 40 | −0.0125 −0.0033 0.0152 | 1.93 | 9.500 | 11 |
| 25 | Tl 43 | 0.0159 −0.0121 −0.0000 | 0.22 | 1.062 | 11 |
| 26 | Tl 43 | 0.0072 0.0082 0.0168 | 0.30 | 1.316 | 11 |
| 27 | Tl 43 | −0.0125 −0.0033 0.0152 | 0.30 | 1.323 | 11 |
| 28 | Cl 1 | −0.0159 0.0121 0.0000 | 1.28 | 6.440 | 11 |
| 29 | Cl 1 | −0.0072 −0.0082 −0.0168 | 1.42 | 7.124 | 11 |
| 30 | Cl 1 | 0.0125 0.0033 −0.0152 | 0.99 | 4.779 | 11 |
| 31 | Cl 4 | −0.0159 0.0121 0.0000 | 1.66 | 8.613 | 11 |
| 32 | Cl 4 | −0.0072 −0.0082 −0.0168 | 2.17 | 11.028 | 11 |
| 33 | Cl 4 | 0.0125 0.0033 −0.0152 | 0.69 | 3.246 | 11 |
| 34 | Cl 7 | −0.0159 0.0121 0.0000 | 0.81 | 4.067 | 11 |
| 35 | Cl 7 | −0.0072 −0.0082 −0.0168 | 0.56 | 2.723 | 11 |
| 36 | Cl 7 | 0.0125 0.0033 −0.0152 | 2.11 | 10.434 | 11 |
| 37 | Cl 13 | −0.0159 0.0121 0.0000 | 1.14 | 5.855 | 11 |
| 38 | Cl 13 | −0.0072 −0.0082 −0.0168 | 0.82 | 3.913 | 11 |
| 39 | Cl 13 | 0.0125 0.0033 −0.0152 | 0.71 | 2.820 | 11 |
| 40 | Cl 19 | −0.0159 0.0121 0.0000 | 2.23 | 11.153 | 11 |
| 41 | Cl 19 | −0.0072 −0.0082 −0.0168 | 0.56 | 2.556 | 11 |
| 42 | Cl 19 | 0.0125 0.0033 −0.0152 | 2.01 | 10.000 | 11 |
| 43 | Pd 34 | −0.0159 0.0121 0.0000 | 2.86 | 14.031 | 11 |
| 44 | Pd 34 | −0.0072 −0.0082 −0.0168 | 2.38 | 11.750 | 11 |
| 45 | Pd 34 | 0.0125 0.0033 −0.0152 | 3.72 | 18.751 | 11 |
| 46 | Tl 43 | −0.0159 0.0121 0.0000 | 0.24 | 1.039 | 11 |
| 47 | Tl 43 | −0.0072 −0.0082 −0.0168 | 0.27 | 1.263 | 11 |
| 48 | Tl 43 | 0.0125 0.0033 −0.0152 | 0.27 | 1.262 | 11 |
| 49 | Pd 31 | −0.0159 0.0121 0.0000 | 2.79 | 13.824 | 11 |
| 50 | Pd 31 | −0.0072 −0.0082 −0.0168 | 3.36 | 16.696 | 11 |
| 51 | Pd 31 | 0.0125 0.0033 −0.0152 | 1.42 | 6.989 | 11 |
| 52 | Pd 40 | −0.0159 0.0121 0.0000 | 3.63 | 18.007 | 11 |
| 53 | Pd 40 | −0.0072 −0.0082 −0.0168 | 1.61 | 7.969 | 11 |
| 54 | Pd 40 | 0.0125 0.0033 −0.0152 | 1.92 | 9.517 | 11 |

## The run that the report quotes

```
DAV:   5    -0.780378468692E+03    0.11895E-02   -0.79517E-03  7888   0.654E-01    0.227E-01
DAV:   6    -0.780378605074E+03   -0.13638E-03   -0.23284E-03  8160   0.180E-01    0.117E-01
DAV:   7    -0.780378581357E+03    0.23716E-04   -0.39563E-04  8256   0.117E-01    0.422E-02
DAV:   8    -0.780378594842E+03   -0.13485E-04   -0.52366E-05  7912   0.425E-02    0.223E-02
DAV:   9    -0.780378601267E+03   -0.64246E-05   -0.70262E-06  4656   0.187E-02    0.896E-03
DAV:  10    -0.780378597415E+03    0.38523E-05   -0.21403E-06  3120   0.140E-02    0.301E-03
DAV:  11    -0.780378597623E+03   -0.20850E-06   -0.19149E-06  2976   0.534E-03
   1 F= -.78037860E+03 E0= -.78037860E+03  d E =-.152169E-34
```

```
  FREE ENERGIE OF THE ION-ELECTRON SYSTEM (eV)
  ---------------------------------------------------
  free  energy   TOTEN  =      -780.37859762 eV

  energy  without entropy=     -780.37859762  energy(sigma->0) =     -780.37859762
 POSITION                                       TOTAL-FORCE (eV/Angst)
 -----------------------------------------------------------------------------------
      7.46924     -3.66283      8.95865        -0.001326     -0.001146     -0.000106
      5.57019      2.74692      9.00390        -0.002867      0.000260     -0.000777
      0.89943     -3.64601      8.91342        -0.001987     -0.000448     -0.000253
      1.59065      0.42707      3.10733        -0.026826     -0.079007     -0.085465
      0.82246     -1.54306     12.08235        -0.003385     -0.002060     -0.002480
      7.39228     -1.55988     12.12758        -0.003648     -0.000787     -0.002570
      7.41360     -2.56895      5.86981         0.000705      0.002475     -0.002366
     -1.82346      1.88749     14.84485         0.000215      0.002197     -0.001645
      0.84378     -2.55213      5.82458        -0.000301      0.002426     -0.002120
      3.44280     -4.38415     14.88794        -0.016591     -0.069199     -0.072009
     -2.35883     -2.39720      5.86769         0.003184      0.000197      0.001878
      4.21099     -2.41402      5.91292         0.003738     -0.000607      0.001915
      2.25539     -4.65776     11.93188        -0.037971      0.025596     -0.059666
      0.35633      1.75199     11.97712        -0.005538     -0.000350      0.002303
      3.02357     -2.68763      2.95685        -0.006076      0.001539      0.001574
     -2.38015     -1.38813     12.12546        -0.000399     -0.002817      0.001943
      4.18967     -1.40495     12.17069        -0.000404     -0.002054      0.001649
      6.85691     -5.84457      3.15043        -0.000135     -0.002625      0.002652
      2.26326      2.80680      9.02503         0.000196     -0.000497      0.002850
     -2.40750     -3.58613      8.93456        -0.000245     -0.000942      0.002327
      4.16232     -3.60295      8.97979        -0.000115     -0.001177      0.001818
      2.77019     -6.76388      8.97024        -0.000252      0.001837     -0.001350
      0.87113     -0.35413      9.01548        -0.000614      0.000996     -0.001202
      7.44095     -0.37095      9.06071        -0.000199      0.001293     -0.001891
     -2.43580     -0.29425      9.03662         0.001769      0.001216      0.000718
      4.13402     -0.31107      9.08185         0.001506      0.001155     -0.000087
     -0.53674     -6.70400      8.99138         0.000298      0.002546     -0.000377
      2.77806      0.70068      6.06340        -0.026562      0.025294     -0.064308
      2.00988     -1.26945     15.03842         0.004336      0.001979     -0.004224
      4.67712     -5.70907      6.01815         0.005403      0.000722     -0.003410
      1.94407      2.20322      4.51598         0.118402      0.106080      0.295652
      1.18310      0.24127     13.50777         0.000634      0.000741      0.002842
      3.85034     -4.19835      4.48750         0.000949      0.000139      0.001648
     -3.42401      1.40998     16.40754         0.000743     -0.004869     -0.008567
     -0.75677     -3.02965      7.38727         0.002297     -0.000198     -0.001456
      5.81305     -3.04647      7.43250         0.002032      0.000915     -0.000928
      8.45746     -5.36705      1.58773        -0.003754     -0.005642     -0.006563
     -0.77960     -0.91061     10.56277        -0.002045     -0.001052     -0.001310
      5.79022     -0.92743     10.60800        -0.001816      0.000051      0.000445
     -4.05309     -1.96172      8.95241         0.000768     -0.001200     -0.001455
      2.51672     -1.97854      8.99764        -0.000343     -0.000008     -0.000921
      9.08654     -1.99536      9.04287         0.000450     -0.000542     -0.000121
      5.55628     -4.56758     11.89391         0.001782      0.000300      0.001890
      3.65723      1.84217     11.93915        -0.001559     -0.002880     -0.000966
      6.32447     -2.59745      2.91888        -0.002144      0.000173     -0.001165
     -0.52284      0.61051      6.10137         0.001534      0.001336      0.003514
     -1.29102     -1.35962     15.07639        -0.001600      0.000441      0.001299
      1.37622     -5.79925      6.05612        -0.002242     -0.001798      0.000846
 -----------------------------------------------------------------------------------
    total drift:                               -0.000419     -0.000629     -0.000109
```

## Frequencies at the wave vectors that the supercell holds, in THz

(−0.333, −0.333, −0.333): 0.86 0.90 1.01 1.09 1.17 1.26 1.42 1.66 1.81 1.96 2.00 2.24 2.36 2.37 2.58 2.84 2.88 3.08 3.18 3.24 3.42 3.69 3.81 4.14 4.35 4.41 4.85 5.00 5.08 5.13 5.40 5.54 7.45 7.80 7.90 8.48 8.56 8.77 8.96 9.13 9.27 9.67 9.83 10.01 10.09 10.21 10.27 10.39

Further known sources of error: the phonons' missing dipole–dipole term.
